# A search for the first reaction for F1-1: K16CaPb11Br32O4

Its self-consistent runs, the preliminary ones and those for corrections included. Energies and band edges depend on the program, functional, cutoff and k-points
| Program | Functional | Cutoff (eV) | Cell | Å³/atom | k-points | Energy (eV) | Pressure (GPa) | Largest force (eV/Å) |
| --- | --- | --- | --- | --- | --- | --- | --- | --- |
| VASP | r2scan+rvv10 (spin) | 500 | K1Br1 | 36.099 | 8 | −25.18646 |  | 0.0000 |
| VASP | r2scan+rvv10 | 600 | K1Br1 | 34.927 | 8 | −25.19224 | 0.014 | 0.0000 |
| VASP | r2scan+rvv10 | 600 | K1Br1 | 34.927 | 20 | −25.19265 | 0.019 | 0.0000 |
| VASP | r2scan+rvv10 (spin) | 500 | K4Pb8Br20 | 32.580 | 5 | −780.31902 |  | 0.0460 |
| VASP | r2scan+rvv10 | 600 | K4Pb8Br20 | 31.246 | 3 | −780.49925 | −0.001 | 0.0150 |
| VASP | r2scan+rvv10 | 600 | K4Pb8Br20 | 31.246 | 10 | −780.49848 | 0.005 | 0.0187 |
| VASP | r2scan+rvv10 (spin) | 500 | Pb12Br8O8 | 26.248 | 6 | −852.57243 |  | 0.0310 |
| VASP | r2scan+rvv10 | 600 | Pb12Br8O8 | 25.278 | 3 | −852.62087 | 0.001 | 0.0035 |
| VASP | r2scan+rvv10 | 600 | Pb12Br8O8 | 25.279 | 12 | −852.67798 | −0.047 | 0.0152 |
| VASP | r2scan+rvv10 (spin) | 500 | Br2Ca1O2Pb2 | 25.223 | 13 | −173.07830 |  | 0.0782 |
| VASP | r2scan+rvv10 | 600 | Br2Ca1O2Pb2 | 23.853 | 9 | −173.12660 | 0.025 | 0.0097 |
| VASP | r2scan+rvv10 | 600 | Br2Ca1O2Pb2 | 23.853 | 40 | −173.12955 | 0.001 | 0.0109 |
| VASP | r2scan+rvv10 (spin) | 500 | K4Br12 | 33.009 | 6 | −205.99106 |  | 0.0577 |
| VASP | r2scan+rvv10 | 600 | K4Br12 | 31.664 | 5 | −206.05232 | −0.054 | 0.0121 |
| VASP | r2scan+rvv10 | 600 | K4Br12 | 31.664 | 16 | −206.05583 | −0.039 | 0.0118 |
| VASP | r2scan+rvv10 (spin) | 500 | Pb4O8 | 13.766 | 12 | −280.52126 |  | 0.0441 |
| VASP | r2scan+rvv10 | 600 | Pb4O8 | 13.588 | 16 | −280.52996 | −0.017 | 0.0040 |
| VASP | r2scan+rvv10 | 600 | Pb4O8 | 13.588 | 63 | −280.52738 | −0.126 | 0.0037 |
| VASP | r2scan+rvv10 (spin) | 500 | Ca4Pb4O12 | 13.743 | 10 | −378.24447 |  | 0.0477 |
| VASP | r2scan+rvv10 | 600 | Ca4Pb4O12 | 13.552 | 8 | −378.27016 | 0.055 | 0.0103 |
| VASP | r2scan+rvv10 | 600 | Ca4Pb4O12 | 13.552 | 20 | −378.27533 | 0.024 | 0.0089 |
